# A search for the first reaction for F1-1: GdTc4Pt12

Its self-consistent runs, the preliminary ones and those for corrections included. Energies and band edges depend on the cutoff and k-points, and different programs and functionals share no zero
| Program | Functional | Cutoff (eV) | Cell | Å³/atom | k-points | Energy (eV) | Pressure (GPa) | Largest force (eV/Å) |
| --- | --- | --- | --- | --- | --- | --- | --- | --- |
| VASP | r2scan+rvv10 (spin) | 500 | Gd1Pt5 | 18.215 | 12 | −299.88495 |  | 0.0000 |
| VASP | r2scan+rvv10 (spin) | 600 | Gd1Pt5 | 17.946 | 12 | −299.96519 | 0.220 | 0.0000 |
| VASP | r2scan+rvv10 (spin) | 500 | Gd2Pt10 | 17.946 | 34 | −599.70750 |  | 0.0031 |
| VASP | r2scan+rvv10 (spin) | 500 | Gd1Pt5 | 17.946 | 35 | −299.85609 |  | 0.0000 |
| VASP | r2scan+rvv10 (spin) | 500 | Gd1Pt5 | 17.946 | 28 | −299.83981 |  | 0.0000 |
| VASP | r2scan+rvv10 (spin) | 500 | Gd2Pt10 | 17.946 | 21 | −599.70807 |  | 0.0000 |
| VASP | r2scan+rvv10 (spin) | 600 | Gd1Pt5 | 17.946 | 50 | −299.90955 | 0.359 | 0.0000 |
| VASP | r2scan+rvv10 (spin) | 600 | Gd1Pt5 | 17.963 | 50 | −299.91306 | 0.025 | 0.0000 |
| VASP | r2scan+rvv10 (spin) | 500 | Tc1Pt3 | 15.021 | 18 | −179.73730 |  | 0.1323 |
| VASP | r2scan+rvv10 | 600 | Tc1Pt3 | 14.784 | 24 | −179.84407 | −0.025 | 0.0014 |
| VASP | r2scan+rvv10 (spin) | 500 | Tc1Pt3 | 14.784 | 50 | −179.84529 |  | 0.0401 |
| VASP | r2scan+rvv10 | 500 | Tc1Pt3 | 14.784 | 50 | −179.84529 |  | 0.0417 |
| VASP | r2scan+rvv10 | 600 | Tc1Pt3 | 14.784 | 192 | −179.86827 | 0.025 | 0.0166 |
| VASP | r2scan+rvv10 (spin) | 500 | Pt5Tc4 | 14.800 | 12 | −361.22052 |  | 0.9284 |
| VASP | r2scan+rvv10 | 600 | Pt5Tc4 | 14.583 | 20 | −361.34827 | −0.032 | 0.0052 |
| VASP | r2scan+rvv10 (spin) | 500 | Pt5Tc4 | 14.583 | 44 | −361.23861 |  | 0.0631 |
| VASP | r2scan+rvv10 | 500 | Pt5Tc4 | 14.583 | 44 | −361.23861 |  | 0.0631 |
| VASP | r2scan+rvv10 | 600 | Pt5Tc4 | 14.583 | 72 | −361.30561 | 0.133 | 0.1099 |
| VASP | r2scan+rvv10 (spin) | 500 | Tc1Pt2 | 14.916 | 18 | −128.69192 |  | 0.0397 |
| VASP | r2scan+rvv10 | 600 | Tc1Pt2 | 14.681 | 30 | −128.67979 | 0.018 | 0.0009 |
| VASP | r2scan+rvv10 (spin) | 500 | Tc1Pt2 | 14.681 | 60 | −128.65950 |  | 0.0625 |
| VASP | r2scan+rvv10 | 500 | Tc1Pt2 | 14.681 | 60 | −128.65950 |  | 0.0643 |
| VASP | r2scan+rvv10 | 600 | Tc1Pt2 | 14.681 | 212 | −128.70064 | 0.130 | 0.0481 |
| VASP | r2scan+rvv10 (spin) | 500 | Tc6Pt2 | 14.521 | 12 | −260.17511 |  | 0.6329 |
| VASP | r2scan+rvv10 | 600 | Tc6Pt2 | 14.286 | 12 | −260.33914 | −0.061 | 0.0029 |
| VASP | r2scan+rvv10 (spin) | 500 | Tc6Pt2 | 14.286 | 35 | −260.33245 |  | 0.1320 |
| VASP | r2scan+rvv10 | 500 | Tc6Pt2 | 14.286 | 35 | −260.33245 |  | 0.1301 |
| VASP | r2scan+rvv10 | 600 | Tc6Pt2 | 14.286 | 40 | −260.34884 | −0.193 | 0.1962 |
| VASP | r2scan+rvv10 | 600 | Tc6Pt2 | 14.245 | 40 | −260.35507 | 0.167 | 0.0241 |
| VASP | r2scan+rvv10 (spin) | 500 | Sr4Ti3O10 | 12.629 | 6 | −239.85817 |  | 0.1209 |
| VASP | r2scan+rvv10 | 600 | Sr4Ti3O10 | 12.515 | 6 | −239.90950 | 0.062 | 0.0110 |
| VASP | r2scan+rvv10 | 600 | Sr4Ti3O10 | 12.515 | 21 | −239.91452 | 0.030 | 0.0131 |
| VASP | r2scan+rvv10 (spin) | 500 | Sr3Ti6O15 | 12.207 | 9 | −317.57093 |  | 0.1119 |
| VASP | r2scan+rvv10 | 600 | Sr3Ti6O15 | 12.085 | 6 | −317.65972 | 0.056 | 0.0210 |
| VASP | r2scan+rvv10 | 600 | Sr3Ti6O15 | 12.085 | 29 | −317.66155 | 0.043 | 0.0216 |
| VASP | r2scan+rvv10 (spin) | 500 | Sr2Ti2O6 | 11.924 | 12 | −138.81966 |  | 0.0113 |
| VASP | r2scan+rvv10 | 600 | Sr2Ti2O6 | 11.824 | 6 | −138.82497 | 0.016 | 0.0024 |
| VASP | r2scan+rvv10 | 600 | Sr2Ti2O6 | 11.824 | 27 | −138.84486 | −0.047 | 0.0079 |
| VASP | r2scan+rvv10 (spin) | 500 | Sr1Ti1O3 | 11.953 | 10 | −69.40312 |  | 0.0000 |
| VASP | r2scan+rvv10 | 600 | Sr1Ti1O3 | 11.838 | 8 | −69.41025 | 0.042 | 0.0000 |
| VASP | r2scan+rvv10 | 600 | Sr1Ti1O3 | 11.838 | 28 | −69.42068 | −0.004 | 0.0000 |
| VASP | r2scan+rvv10 (spin) | 500 | Sr4Ti4O12 | 11.917 | 10 | −277.63414 |  | 0.0083 |
| VASP | r2scan+rvv10 | 600 | Sr4Ti4O12 | 11.824 | 8 | −277.65443 | 0.029 | 0.0086 |
| VASP | r2scan+rvv10 | 600 | Sr4Ti4O12 | 11.824 | 26 | −277.68853 | −0.005 | 0.0086 |
| VASP | r2scan+rvv10 (spin) | 500 | Gd16O24 | 15.739 | 3 | −933.74197 |  | 0.0212 |
| VASP | r2scan+rvv10 (spin) | 600 | Gd16O24 | 15.595 | 3 | −933.85961 | 0.123 | 0.0023 |
| VASP | r2scan+rvv10 (spin) | 500 | Gd16O24 | 15.595 | 3 | −933.79387 |  | 0.0079 |
| VASP | r2scan+rvv10 (spin) | 500 | Gd16O24 | 15.595 | 3 | −933.73387 |  | 0.0019 |
| VASP | r2scan+rvv10 (spin) | 500 | Gd16O24 | 15.595 | 5 | −933.81803 |  | 0.0108 |
| VASP | r2scan+rvv10 (spin) | 600 | Gd16O24 | 15.595 | 11 | −933.94820 | −0.042 | 0.0122 |
| VASP | r2scan+rvv10 (spin) | 500 | Sr1Pt5 | 18.635 | 12 | −278.29051 |  | 0.0000 |
| VASP | r2scan+rvv10 | 600 | Sr1Pt5 | 18.493 | 12 | −278.32475 | 0.043 | 0.0000 |
| VASP | r2scan+rvv10 (spin) | 500 | Sr1Pt5 | 18.493 | 35 | −278.22454 |  | 0.0000 |
| VASP | r2scan+rvv10 | 500 | Sr1Pt5 | 18.493 | 35 | −278.22456 |  | 0.0000 |
| VASP | r2scan+rvv10 | 600 | Sr1Pt5 | 18.493 | 50 | −278.29485 | 0.163 | 0.0000 |
| VASP | r2scan+rvv10 | 600 | Sr1Pt5 | 18.476 | 50 | −278.29839 | 0.075 | 0.0000 |
| VASP | r2scan+rvv10 (spin) | 500 | Ti1Pt8 | 15.225 | 9 | −427.67058 |  | 0.0783 |
| VASP | r2scan+rvv10 | 600 | Ti1Pt8 | 15.023 | 15 | −427.80695 | 0.002 | 0.0006 |
| VASP | r2scan+rvv10 (spin) | 500 | Ti1Pt8 | 15.023 | 29 | −427.71022 |  | 0.0930 |
| VASP | r2scan+rvv10 | 500 | Ti1Pt8 | 15.023 | 29 | −427.71022 |  | 0.0908 |
| VASP | r2scan+rvv10 | 600 | Ti1Pt8 | 15.023 | 42 | −427.78285 | −0.172 | 0.1055 |
